# Phonons of SbF3 in DFT: SbWS4F

Calculated with VASP (r²SCAN+rVV10) and phonopy.

## The displacements

| Run | Atom | Displacement (Å) | Energy above the undisplaced cell (meV) | Restoring force over displacement (eV/Å²) | Electronic steps |
| --- | --- | --- | --- | --- | --- |
| 1 | F 1 | 0.0140 −0.0142 0.0000 | 3.00 | 7.762 | 11 |
| 2 | F 1 | 0.0121 0.0000 −0.0159 | 2.13 | 3.190 | 10 |
| 3 | F 17 | 0.0140 −0.0142 0.0000 | 2.07 | 3.522 | 11 |
| 4 | F 17 | −0.0140 −0.0142 0.0000 | 2.94 | 8.028 | 13 |
| 5 | F 17 | 0.0121 0.0000 −0.0159 | 2.13 | 3.454 | 12 |
| 6 | Sb 49 | 0.0140 −0.0142 0.0000 | 5.13 | 18.508 | 12 |
| 7 | Sb 49 | 0.0121 0.0000 −0.0159 | 4.88 | 19.028 | 12 |
| 8 | F 1 | −0.0140 0.0142 0.0000 | 2.80 | 7.407 | 11 |
| 9 | F 1 | −0.0121 0.0000 0.0159 | 1.88 | 3.068 | 15 |
| 10 | F 17 | −0.0140 0.0142 0.0000 | 2.12 | 3.491 | 12 |
| 11 | F 17 | 0.0140 0.0142 0.0000 | 3.14 | 8.440 | 11 |
| 12 | F 17 | −0.0121 0.0000 0.0159 | 1.99 | 3.298 | 12 |
| 13 | Sb 49 | −0.0140 0.0142 0.0000 | 5.21 | 19.078 | 13 |
| 14 | Sb 49 | −0.0121 0.0000 0.0159 | 5.26 | 17.717 | 11 |

## The run that the report quotes

```
DAV:   6    -0.700016864601E+03    0.14268E-02   -0.72337E-03  1336   0.105E+00    0.627E-02
DAV:   7    -0.700016824241E+03    0.40359E-04   -0.85447E-04  1336   0.229E-01    0.432E-02
DAV:   8    -0.700016714186E+03    0.11006E-03   -0.89606E-05  1120   0.111E-01    0.176E-02
DAV:   9    -0.700016632698E+03    0.81487E-04   -0.32119E-05   880   0.548E-02    0.601E-03
DAV:  10    -0.700016604667E+03    0.28031E-04   -0.36938E-06   528   0.344E-02    0.282E-03
DAV:  11    -0.700016599403E+03    0.52639E-05   -0.18088E-06   480   0.233E-02    0.119E-03
DAV:  12    -0.700016599637E+03   -0.23362E-06   -0.14204E-06   480   0.207E-02
   1 F= -.70001660E+03 E0= -.70001660E+03  d E =-.264697E-22
```

```
  FREE ENERGIE OF THE ION-ELECTRON SYSTEM (eV)
  ---------------------------------------------------
  free  energy   TOTEN  =      -700.01659964 eV

  energy  without entropy=     -700.01659964  energy(sigma->0) =     -700.01659964
 POSITION                                       TOTAL-FORCE (eV/Angst)
 -----------------------------------------------------------------------------------
      1.79801     -7.58051     -6.41676         0.017246     -0.031590     -0.018190
      1.79801     -3.93099     -4.05033        -0.002079      0.016358      0.014012
     -5.39403     -7.58051     -1.68390         0.000642      0.006804      0.012027
      8.99005    -11.23004     -8.78318         0.000368      0.001118      0.007162
      1.79801    -11.23004     -4.05033         0.000329     -0.000373      0.012138
      1.79801     -7.58051     -1.68390        -0.000491      0.015205      0.015594
      8.99005     -3.93099     -8.78318         0.005820      0.021288     -0.007384
      8.99005     -7.58051     -6.41676        -0.000070      0.002972      0.006549
      5.39403     -7.01758     -6.41676        -0.001347     -0.012918      0.007532
      5.39403     -3.36806     -4.05033        -0.002487     -0.015487      0.017024
     -1.79801     -7.01758     -1.68390         0.000821     -0.011530      0.015805
      5.39403     -3.36806     -8.78318        -0.001207     -0.005372      0.006399
      5.39403    -10.66711     -4.05033         0.001083     -0.005656      0.008179
      5.39403     -7.01758     -1.68390         0.000940     -0.006585      0.009277
      5.39403    -10.66711     -8.78318        -0.007431      0.000569      0.007201
     -1.79801     -7.01758     -6.41676        -0.002745      0.005357      0.004124
      4.10573     -5.79839     -8.42521        -0.004859     -0.009916     -0.002425
      4.10573     -2.14887     -6.05878        -0.014027     -0.005091     -0.001398
      4.10573    -13.09744     -3.69236        -0.000582     -0.001474      0.006560
      4.10573     -9.44791     -1.32593         0.000887     -0.003948      0.004540
      4.10573     -9.44791     -6.05878         0.008519     -0.002495     -0.006499
      4.10573     -5.79839     -3.69236         0.000336     -0.002749      0.006257
     -3.08631     -9.44791     -1.32593        -0.004668     -0.003116      0.012409
     11.29776     -5.79839     -8.42521        -0.004587     -0.002726     -0.000781
      3.08631     -8.79971     -8.42521         0.150703      0.096904     -0.179634
      3.08631     -5.15018     -6.05878         0.002992      0.006593      0.002512
      3.08631     -1.50066     -3.69236        -0.009274      0.000991      0.012322
      3.08631    -12.44923     -1.32593         0.001793      0.002374      0.006064
      3.08631    -12.44923     -6.05878         0.004577      0.002343      0.001264
      3.08631     -8.79971     -3.69236         0.005538      0.003594      0.008216
      3.08631     -5.15018     -1.32593        -0.000468      0.005167      0.008187
     10.27835     -8.79971     -8.42521         0.000788      0.003843      0.002965
      6.68233     -5.79839     -8.42521         0.005046     -0.007058     -0.001572
      6.68233     -2.14887     -6.05878        -0.023002      0.003627      0.029371
     -0.50971     -5.79839     -3.69236        -0.000948     -0.001048      0.008286
     -0.50971     -2.14887     -1.32593         0.004184     -0.005791      0.001963
      6.68233     -9.44791     -6.05878         0.002439     -0.004294      0.002877
      6.68233     -5.79839     -3.69236         0.000221     -0.003885      0.007322
     -0.50971     -9.44791     -1.32593        -0.010951      0.002692      0.017507
      6.68233    -13.09744     -8.42521         0.003379     -0.003564      0.000931
      7.70174     -1.50066     -8.42521        -0.013185      0.024674     -0.051235
      0.50971     -5.15018     -6.05878        -0.005585      0.008389      0.001419
      7.70174     -8.79971     -3.69236         0.000905      0.002021      0.006755
      0.50971    -12.44923     -1.32593         0.001433      0.001862      0.006713
      7.70174     -5.15018     -6.05878        -0.001796     -0.001324      0.003182
      0.50971     -8.79971     -3.69236         0.003238      0.002702      0.017989
      0.50971     -5.15018     -1.32593         0.002310      0.004306      0.007526
      7.70174     -8.79971     -8.42521        -0.011151      0.006411     -0.003024
      1.81011     -9.44908     -7.09117        -0.205662     -0.057912      0.308187
      1.79801     -5.79956     -4.70882         0.000527     -0.023745     -0.027960
      1.79801     -2.15004     -2.34239        -0.005760      0.000122     -0.039531
      1.79801     -5.79956     -9.44167        -0.007647      0.017559     -0.021163
      8.99005     -5.79956     -4.70882        -0.003234      0.017590     -0.015417
      1.79801     -9.44908     -2.34239        -0.005606      0.000107     -0.040072
      8.99005     -5.79956     -9.44167        -0.004000     -0.028696     -0.033504
      8.99005     -9.44908     -7.07524         0.012924      0.001916     -0.008083
      5.39403     -5.14901     -7.07524         0.003855      0.016321     -0.001494
     -1.79801     -8.79854     -4.70882         0.047355     -0.015007     -0.057183
     -1.79801     -5.14901     -2.34239         0.001141     -0.002501     -0.025957
     12.58607     -8.79854     -9.44167        -0.004413     -0.004758     -0.008069
      5.39403     -8.79854     -4.70882        -0.002274      0.001477     -0.009030
      5.39403     -5.14901     -2.34239         0.004771     -0.000869     -0.028469
      5.39403     -8.79854     -9.44167         0.059533     -0.003036     -0.046196
      5.39403    -12.44806     -7.07524         0.004890     -0.018739     -0.000077
 -----------------------------------------------------------------------------------
    total drift:                                0.004881      0.000335     -0.032058
```

## Frequencies at the wave vectors that the supercell holds, in THz

(0.500, 0.500, 0.000): 0.66 0.86 0.89 1.75 2.01 2.91 3.09 3.38 4.35 4.39 4.41 5.20 6.01 6.99 7.47 8.22 8.28 8.54 12.31 13.50 14.55 14.89 16.51 18.16

(0.375, −0.125, 0.500): 1.41 1.55 1.68 2.32 2.71 2.74 3.31 3.35 4.15 4.37 4.57 4.99 6.12 6.54 7.50 7.65 8.35 8.44 12.77 13.34 13.61 14.78 16.85 17.21

(−0.250, −0.250, −0.000): 1.71 1.73 2.08 2.62 2.71 2.86 3.01 3.56 3.92 4.23 4.26 4.31 6.45 6.87 7.15 7.44 8.38 8.49 13.36 13.51 13.72 14.27 16.54 17.31

Further known sources of error: the electrons' incomplete convergence; the phonons' missing dipole–dipole term.
